# A shear to the peak of the stress for F1-1: BaSrHgPbO4

Its self-consistent runs, the preliminary ones and those for corrections included. Energies and band edges depend on the cutoff and k-points, and different programs and functionals share no zero. A gap that is reported also takes in k-points off these meshes
| Program | Functional | Cutoff (eV) | Cell | Å³/atom | k-points | Energy (eV) | Band edges on its mesh (eV) | Pressure (GPa) | Largest force (eV/Å) |
| --- | --- | --- | --- | --- | --- | --- | --- | --- | --- |
| Our DFT code | r2scan+rvv10 | 500 | Ba1Sr1Pb1Hg1O4 | 19.207 | 23 | −37536.49176 | 8.0555 10.7138 | −0.004 | 0.0026 |
| Our DFT code | r2scan+rvv10 | 500 | Ba1Sr1Pb1Hg1O4 | 19.207 | 80 | −37536.49178 | 8.0757 10.7593 | −0.004 | 0.0026 |
| Our DFT code | r2scan+rvv10 | 500 | Ba1Sr1Pb1Hg1O4 | 19.207 | 36 | −37536.48985 | 8.0833 10.7168 | −0.248 | 0.0007 |
| Our DFT code | r2scan+rvv10 | 500 | Ba1Sr1Pb1Hg1O4 | 19.399 | 36 | −37536.48170 | 7.9585 10.5588 | −0.803 | 0.0021 |
| Our DFT code | r2scan+rvv10 | 500 | Ba1Sr1Pb1Hg1O4 | 19.399 | 36 | −37536.48512 | 7.9551 10.5687 | −0.767 | 0.0006 |
| Our DFT code | r2scan+rvv10 | 500 | Ba1Sr1Pb1Hg1O4 | 19.399 | 36 | −37536.48215 | 7.9514 10.5929 | −0.847 | 0.0020 |
| Our DFT code | r2scan+rvv10 | 500 | Ba1Sr1Pb1Hg1O4 | 19.126 | 36 | −37536.49076 | 8.1383 10.7802 | 0.014 | 0.0011 |
| Our DFT code | r2scan+rvv10 | 500 | Ba1Sr1Pb1Hg1O4 | 19.130 | 36 | −37536.49076 | 8.1353 10.7768 | 0.002 | 0.0012 |
| Our DFT code | r2scan+rvv10 | 500 | Ba1Sr1Pb1Hg1O4 | 18.900 | 36 | −37536.47513 | 8.3346 10.9658 | −0.015 | 0.0010 |
| Our DFT code | r2scan+rvv10 | 500 | Ba1Sr1Pb1Hg1O4 | 18.895 | 36 | −37536.47513 | 8.3381 10.9693 | −0.001 | 0.0014 |
| Our DFT code | r2scan+rvv10 | 500 | Ba1Sr1Pb1Hg1O4 | 18.580 | 36 | −37536.42241 | 8.6281 11.2162 | 0.031 | 0.0012 |
| Our DFT code | r2scan+rvv10 | 500 | Ba1Sr1Pb1Hg1O4 | 18.594 | 36 | −37536.42259 | 8.6163 11.2023 | −0.015 | 0.0004 |
| Our DFT code | r2scan+rvv10 | 500 | Ba1Sr1Pb1Hg1O4 | 18.589 | 36 | −37536.42257 | 8.6207 11.2067 | −0.002 | 0.0013 |
| Our DFT code | r2scan+rvv10 | 500 | Ba1Sr1Pb1Hg1O4 | 18.282 | 36 | −37536.32389 | 8.9278 11.4223 | 0.172 | 0.0011 |
| Our DFT code | r2scan+rvv10 | 500 | Ba1Sr1Pb1Hg1O4 | 18.342 | 36 | −37536.32512 | 8.8799 11.3758 | −0.034 | 0.0007 |
| Our DFT code | r2scan+rvv10 | 500 | Ba1Sr1Pb1Hg1O4 | 18.332 | 36 | −37536.32503 | 8.8884 11.3848 | 0.001 | 0.0012 |
| Our DFT code | r2scan+rvv10 | 500 | Ba1Sr1Pb1Hg1O4 | 18.073 | 36 | −37536.17087 | 9.1841 11.5387 | 0.242 | 0.0011 |
| Our DFT code | r2scan+rvv10 | 500 | Ba1Sr1Pb1Hg1O4 | 18.147 | 36 | −37536.17303 | 9.1268 11.4869 | 0.002 | 0.0013 |
| Our DFT code | r2scan+rvv10 | 500 | Ba1Sr1Pb1Hg1O4 | 17.961 | 36 | −37535.96131 | 9.3445 11.5724 | 0.258 | 0.0050 |
| Our DFT code | r2scan+rvv10 | 500 | Ba1Sr1Pb1Hg1O4 | 18.043 | 36 | −37535.96503 | 9.2770 11.5211 | 0.041 | 0.0113 |
| Our DFT code | r2scan+rvv10 | 500 | Ba1Sr1Pb1Hg1O4 | 18.058 | 36 | −37535.96650 | 9.2681 11.5099 | 0.003 | 0.0063 |
| Our DFT code | r2scan+rvv10 | 500 | Ba1Sr1Pb1Hg1O4 | 17.968 | 36 | −37535.71320 | 9.3584 11.5248 | 0.536 | 0.0070 |
| Our DFT code | r2scan+rvv10 | 500 | Ba1Sr1Pb1Hg1O4 | 18.190 | 36 | −37535.74256 | 9.1595 11.3864 | 0.441 | 0.0043 |
| Our DFT code | r2scan+rvv10 | 500 | Ba1Sr1Pb1Hg1O4 | 18.752 | 36 | −37535.80441 | 8.6937 11.0421 | 0.124 | 0.0045 |
| Our DFT code | r2scan+rvv10 | 500 | Ba1Sr1Pb1Hg1O4 | 19.008 | 36 | −37535.81873 | 8.5149 10.8780 | −0.136 | 0.0027 |
| Our DFT code | r2scan+rvv10 | 500 | Ba1Sr1Pb1Hg1O4 | 18.870 | 36 | −37535.81390 | 8.6050 10.9636 | −0.015 | 0.0066 |
| Our DFT code | r2scan+rvv10 | 500 | Ba1Sr1Pb1Hg1O4 | 18.861 | 36 | −37535.81404 | 8.6116 10.9701 | 0.015 | 0.0070 |
| Our DFT code | r2scan+rvv10 | 500 | Ba1Sr1Pb1Hg1O4 | 18.103 | 36 | −37536.07642 | 9.2018 11.4996 | −0.031 | 0.0069 |
| Our DFT code | r2scan+rvv10 | 500 | Ba1Sr1Pb1Hg1O4 | 18.093 | 36 | −37536.07572 | 9.2066 11.5038 | −0.032 | 0.0097 |
| Our DFT code | r2scan+rvv10 | 500 | Ba1Sr1Pb1Hg1O4 | 18.014 | 36 | −37535.84460 | 9.3246 11.5160 | 0.162 | 0.0063 |
| Our DFT code | r2scan+rvv10 | 500 | Ba1Sr1Pb1Hg1O4 | 18.080 | 36 | −37535.84972 | 9.2671 11.4737 | 0.061 | 0.0064 |
| Our DFT code | r2scan+rvv10 | 500 | Ba1Sr1Pb1Hg1O4 | 18.162 | 36 | −37535.85840 | 9.1980 11.4239 | −0.000 | 0.0031 |
| Our DFT code | r2scan+rvv10 | 500 | Ba1Sr1Pb1Hg1O4 | 18.111 | 36 | −37535.91262 | 9.2381 11.4650 | −0.083 | 0.0076 |
| Our DFT code | r2scan+rvv10 | 500 | Ba1Sr1Pb1Hg1O4 | 18.076 | 36 | −37535.91059 | 9.2654 11.4862 | −0.019 | 0.0074 |
| Our DFT code | r2scan+rvv10 | 500 | Ba1Sr1Pb1Hg1O4 | 18.214 | 36 | −37535.80689 | 9.1515 11.3847 | 0.244 | 0.0092 |
| Our DFT code | r2scan+rvv10 | 500 | Ba1Sr1Pb1Hg1O4 | 18.466 | 36 | −37535.83407 | 8.9347 11.2325 | 0.183 | 0.0032 |
| Our DFT code | r2scan+rvv10 | 500 | Ba1Sr1Pb1Hg1O4 | 18.715 | 36 | −37535.84863 | 8.7340 11.0755 | −0.021 | 0.0022 |
| Our DFT code | r2scan+rvv10 | 500 | Ba1Sr1Pb1Hg1O4 | 18.629 | 36 | −37535.84299 | 8.8034 11.1285 | 0.028 | 0.0015 |
| Our DFT code | r2scan+rvv10 | 500 | Ba1Sr1Pb1Hg1O4 | 18.649 | 36 | −37535.84364 | 8.7872 11.1157 | 0.013 | 0.0060 |
| Our DFT code | r2scan+rvv10 | 500 | Ba1Sr1Pb1Hg1O4 | 18.662 | 36 | −37535.84355 | 8.7760 11.1052 | −0.038 | 0.0094 |
| Our DFT code | r2scan+rvv10 | 500 | Ba1Sr1Pb1Hg1O4 | 18.650 | 36 | −37535.84298 | 8.7848 11.1166 | 0.024 | 0.0084 |
| Our DFT code | r2scan+rvv10 | 500 | Ba1Sr1Pb1Hg1O4 | 18.652 | 36 | −37535.84359 | 8.7848 11.1136 | 0.003 | 0.0053 |
